# Carrier masses: Al2ZnW3O13, polymorph F1

The nominal charges in Al2ZnW3O13 are Al +3, Zn +2, W +6 and O -2.

Band edges (VASP, r²SCAN with spin–orbit coupling; interpolated by BoltzTraP2)
| State | Share that it stands for at 300 K | k-points | Valence top (eV) | Conduction bottom (eV) | Gap (eV) | Fit's miss at held-out points (meV) |
| --- | --- | --- | --- | --- | --- | --- |
| F1-1 | 1.00 | 196 | 3.481 | 7.166 | 3.686 | 2.0 |

Effective masses at 300 K and a net doping of 10¹⁷ per cm³, in mₑ (BoltzTraP2; the conductivity mass is the harmonic mean of three perpendicular axes; k and [u v w], a lattice direction within 8°, refer to the cell that was run, which may be oblique and unlike the conventional one, and directions in round brackets are Cartesian in its frame; ± is the largest change with a tenth of the k-points left out)
| State | Carriers | Edge's character in the run that relaxed the cell | Edge at k | Valleys there, with spin | Band's width (eV) | Conductivity mass | Lightest | Heaviest | Density-of-states mass |
| --- | --- | --- | --- | --- | --- | --- | --- | --- | --- |
| F1-1 | holes | O p 91% | (0, 0, 0.167), in a valley that is flat to 3 meV as far as (0, 0, 0) | 2 | 0.22 | 6.56 ± 0.04 | 3.1 along (−0.07, 1.00, −0.02) | 22 along [−1 −1 2] | 7.8 |
| F1-1 | electrons | W d 72%, O p 20% | (−0.403, 0.286, 0.229) | 2 | 0.18 | 9.64 ± 0.17 | 6.4 along (0.97, 0.12, −0.22) | 15 along [1 −1 2] | 7.0 |

The undoped crystal, with the gap for atoms at rest widened by 2.08 eV, as the dielectric-dependent hybrid of r²SCAN widens it
| State | T (K) | Gap (eV) | N_c (per cm³) | N_v (per cm³) | Carriers of each kind (per cm³) |
| --- | --- | --- | --- | --- | --- |
| F1-1 | 300 | 5.77 | 4.6×10²⁰ | 5.5×10²⁰ | 1.9×10⁻²⁸ |
| F1-1 | 600 | 5.77 | 1.5×10²¹ | 1.8×10²¹ | 9.9×10⁻⁴ |
| F1-1 | 900 | 5.77 | 2.7×10²¹ | 3.3×10²¹ | 2.2×10⁵ |

No mobility from the Boltzmann equation
For holes: The holes' conductivity mass is over 3 electron masses, so they would go only about an atomic spacing between collisions, and band transport doesn't describe them.
For electrons: The electrons' conductivity mass is over 3 electron masses, so they would go only about an atomic spacing between collisions, and band transport doesn't describe them.

Wall time and hardware
VASP, r²SCAN with spin–orbit coupling, the density and the bands at 196 k-points, with their fit; 19 atoms; 10386 s on 16 CPUs (Intel Xeon)
BoltzTraP2, four fits of the bands with their transport sums; 19 atoms; 68 s on 4 CPUs (AMD EPYC)
BoltzTraP2, one fit with the sums for the Hall factor; 19 atoms; 82 s on 16 CPUs (Intel Xeon)
